# Inelastic neutron scattering: CeV3SbF20, polymorph F2

The nominal charges in CeV3SbF20 are Ce +3, V +4, Sb +5 and F -1.

Inelastic neutron scattering of polymorph F2: peaks of a powder's coherent one-phonon spectrum at 20 K, from the learned potential's phonons, averaged over Q from 2 to 10 1/Å
Polymorph F2's values are those of ordering F2-1 (P-1, 50 atoms) alone. It stands for 100% of the weight at 300 K, which is its own and that of any other orderings that weren't calculated and are assigned to it. It is periodic, so disorder among the sites isn't included.
A peak is a bin, 1.30 meV wide, that stands over three combined standard errors above the dip between it and any higher one. The search starts after the first bin that lies wholly above 0.1 THz, and at most the ten highest are listed.
| Energy (meV) | THz | S (fm² per meV and atom) | Standard error of S over ten batches of directions |
| --- | --- | --- | --- |
| 4.5 | 1.10 | 0.1743 | ±0.0044 |
| 11.0 | 2.67 | 0.1928 | ±0.0021 |
| 16.2 | 3.93 | 0.1076 | ±0.0023 |
| 18.8 | 4.56 | 0.0953 | ±0.0010 |
| 22.7 | 5.50 | 0.0730 | ±0.0011 |
| 26.6 | 6.44 | 0.0608 | ±0.0007 |
| 33.1 | 8.02 | 0.0564 | ±0.0007 |
| 35.7 | 8.64 | 0.0692 | ±0.0009 |
| 42.2 | 10.22 | 0.0428 | ±0.0006 |
| 64.3 | 15.56 | 0.0202 | ±0.0005 |

Limits and warnings
The bars cover the sampling alone. Incoherent scattering, absorption, scattering by several phonons and the modes' widths are left out, as is which Q and E an instrument can reach.
In F2 49% of the rms force at 600 K isn't harmonic, so its values at that temperature and above are rough.
No separate long-range electric term is added to the phonons, so the splitting of longitudinal from transverse optical modes is missing at Γ and rough near it.
The potential has no spins, and magnetic scattering is left out.

Wall time and hardware
The phonons, the pair distributions and the neutron spectra together, in the learned potential, for F2 (50 atoms in the cell): 115 s on one H100 and 20 CPU cores, both shared with up to five other calculations.
